# A comparison of methods: MnSn4HN3 (part 1 of 2)

The nominal charges in MnSn4HN3 are Mn +2, Sn +2, H -1 and N -3.

VASP's OUTCAR for polymorph F1, relaxed in r2SCAN+D3(BJ)
  FREE ENERGIE OF THE ION-ELECTRON SYSTEM (eV)
  ---------------------------------------------------
  free  energy   TOTEN  =      -147.70902810 eV
  energy  without entropy=     -147.69869456  energy(sigma->0) =     -147.70386133
 Edisp (eV)   -1.16252
  in kB      -4.83078    -4.34020    -4.69524     0.00000     0.00000    -0.01243
  external pressure =       -4.62 kB  Pullay stress =        0.00 kB
 VOLUME and BASIS-vectors are now :
 -----------------------------------------------------------------------------
  energy-cutoff  :      600.00
  volume of cell :      153.55
      direct lattice vectors                 reciprocal lattice vectors
     0.000000000 -3.362282584  0.000000000    -0.000000000 -0.297417000  0.000000000
    -4.882669987  0.000000000 -0.026034212    -0.204539681 -0.000000000 -0.049943491
     2.280792530 -0.000000000 -9.340808282     0.000570082  0.000000000 -0.106917917
  length of vectors
     3.362282584  4.882739393  9.615233430     0.297417000  0.210548886  0.106919436

VASP's OUTCAR for polymorph F1, relaxed in r2SCAN+D4
  FREE ENERGIE OF THE ION-ELECTRON SYSTEM (eV)
  ---------------------------------------------------
  free  energy   TOTEN  =      -147.51231765 eV
  energy  without entropy=     -147.50175868  energy(sigma->0) =     -147.50703816
  Edisp (eV):   -0.96607
  in kB      -3.38148    -2.73039    -5.43616     0.00000     0.00000     1.89503
  external pressure =       -3.85 kB  Pullay stress =        0.00 kB
 VOLUME and BASIS-vectors are now :
 -----------------------------------------------------------------------------
  energy-cutoff  :      600.00
  volume of cell :      154.29
      direct lattice vectors                 reciprocal lattice vectors
     0.000000000 -3.377216907  0.000000000    -0.000000000 -0.296101798  0.000000000
    -4.863211857  0.000000000 -0.002113202    -0.205603293 -0.000000000 -0.050931364
     2.326876790 -0.000000000 -9.393299075     0.000046254  0.000000000 -0.106447411
  length of vectors
     3.377216907  4.863212316  9.677211536     0.296101798  0.211817652  0.106447422

VASP's OUTCAR for polymorph F1, relaxed in r2SCAN+rVV10
  FREE ENERGIE OF THE ION-ELECTRON SYSTEM (eV)
  ---------------------------------------------------
  free  energy   TOTEN  =      -144.12431666 eV
  energy  without entropy=     -144.11366424  energy(sigma->0) =     -144.11899045
  in kB      -3.61097    -3.69418    -6.19511     0.00000     0.00000     1.95517
  external pressure =       -4.50 kB  Pullay stress =        0.00 kB
 VOLUME and BASIS-vectors are now :
 -----------------------------------------------------------------------------
  energy-cutoff  :      600.00
  volume of cell :      154.13
      direct lattice vectors                 reciprocal lattice vectors
    -0.000000000 -3.377692227 -0.000000000     0.000000000 -0.296060130  0.000000000
    -4.856814236 -0.000000000 -0.012049467    -0.205768453  0.000000000 -0.051524908
     2.351207446  0.000000000 -9.389717234     0.000264055  0.000000000 -0.106433360
  length of vectors
     3.377692227  4.856829183  9.679616015     0.296060130  0.212121363  0.106433687

VASP's OUTCAR for polymorph F2, relaxed in r2SCAN+D3(BJ)
  FREE ENERGIE OF THE ION-ELECTRON SYSTEM (eV)
  ---------------------------------------------------
  free  energy   TOTEN  =      -885.52724707 eV
  energy  without entropy=     -885.48246707  energy(sigma->0) =     -885.50485707
 Edisp (eV)   -6.76187
  in kB      -5.92724    -2.73572    -4.41481     2.46009     0.00910     0.14224
  external pressure =       -4.36 kB  Pullay stress =        0.00 kB
 VOLUME and BASIS-vectors are now :
 -----------------------------------------------------------------------------
  energy-cutoff  :      600.00
  volume of cell :      955.13
      direct lattice vectors                 reciprocal lattice vectors
     6.762985358 -0.001295648 -0.003148396     0.147879008  0.030616373  0.020295661
    -1.789872882  8.643947155  0.001887911     0.000032213  0.115689845  0.021585950
    -1.611420212 -3.048259980 16.339546324     0.000028490 -0.000007468  0.061202626
  length of vectors
     6.762986215  8.827313913 16.699381368     0.152372823  0.117686424  0.061202633

VASP's OUTCAR for polymorph F2, relaxed in r2SCAN+D4
  FREE ENERGIE OF THE ION-ELECTRON SYSTEM (eV)
  ---------------------------------------------------
  free  energy   TOTEN  =      -884.43388492 eV
  energy  without entropy=     -884.38946990  energy(sigma->0) =     -884.41167741
  Edisp (eV):   -5.63334
  in kB      -5.53954    -2.24689    -3.92688     2.43040    -0.00244     0.09588
  external pressure =       -3.90 kB  Pullay stress =        0.00 kB
 VOLUME and BASIS-vectors are now :
 -----------------------------------------------------------------------------
  energy-cutoff  :      600.00
  volume of cell :      960.91
      direct lattice vectors                 reciprocal lattice vectors
     6.771734782 -0.001075155 -0.002402506     0.147684675  0.030567734  0.020223946
    -1.791904595  8.657787263 -0.000597954     0.000025985  0.115509820  0.021548940
    -1.611794362 -3.057541981 16.391432911     0.000021647  0.000008694  0.061011229
  length of vectors
     6.771735293  8.841278343 16.751880996     0.152164903  0.117502664  0.061011234

VASP's OUTCAR for polymorph F2, relaxed in r2SCAN+rVV10
  FREE ENERGIE OF THE ION-ELECTRON SYSTEM (eV)
  ---------------------------------------------------
  free  energy   TOTEN  =      -864.03710146 eV
  energy  without entropy=     -863.99230575  energy(sigma->0) =     -864.01470361
  in kB      -5.51043    -2.25662    -3.81730     2.45975     0.04898     0.06881
  external pressure =       -3.86 kB  Pullay stress =        0.00 kB
 VOLUME and BASIS-vectors are now :
 -----------------------------------------------------------------------------
  energy-cutoff  :      600.00
  volume of cell :      956.97
      direct lattice vectors                 reciprocal lattice vectors
     6.768901949 -0.003028051 -0.065390129     0.147926990  0.030690889  0.018509737
    -1.786693729  8.650039233 -0.063597273     0.000249945  0.115808837  0.020510409
    -1.448952360 -2.899052940 16.386709116     0.000591263  0.000571927  0.061178529
  length of vectors
     6.769218466  8.832864644 16.704137408     0.152206883  0.117611335  0.061184059

VASP's OUTCAR for polymorph F3, relaxed in r2SCAN+D4
  FREE ENERGIE OF THE ION-ELECTRON SYSTEM (eV)
  ---------------------------------------------------
  free  energy   TOTEN  =      -884.56114187 eV
  energy  without entropy=     -884.52162053  energy(sigma->0) =     -884.54138120
  Edisp (eV):   -5.62339
  in kB      -7.30554     0.30494    -3.92755     2.93146    -0.02922    -0.02152
  external pressure =       -3.64 kB  Pullay stress =        0.00 kB
 VOLUME and BASIS-vectors are now :
 -----------------------------------------------------------------------------
  energy-cutoff  :      600.00
  volume of cell :      963.07
      direct lattice vectors                 reciprocal lattice vectors
     6.769237567 -0.000584290  0.005257244     0.147713631  0.031038408  0.020824272
    -1.801939877  8.575934938 -0.000589841    -0.000006467  0.116605467  0.021286679
    -1.702252060 -3.028355008 16.588390215    -0.000046814 -0.000005691  0.060277282
  length of vectors
     6.769239634  8.763198488 16.948253186     0.152369123  0.118532518  0.060277301

VASP's OUTCAR for polymorph F3, relaxed in r2SCAN+rVV10
  FREE ENERGIE OF THE ION-ELECTRON SYSTEM (eV)
  ---------------------------------------------------
  free  energy   TOTEN  =      -864.16366105 eV
  energy  without entropy=     -864.12410701  energy(sigma->0) =     -864.14388403
  in kB      -8.88194    -1.30069    -5.31717     2.95069     0.03257    -0.05021
  external pressure =       -5.17 kB  Pullay stress =        0.00 kB
 VOLUME and BASIS-vectors are now :
 -----------------------------------------------------------------------------
  energy-cutoff  :      600.00
  volume of cell :      962.19
      direct lattice vectors                 reciprocal lattice vectors
     6.771154239 -0.021770350  0.025030813     0.147704894  0.030655387  0.021364022
    -1.773993053  8.580260328 -0.046982935     0.000298493  0.116722035  0.020771867
    -1.786669075 -2.945957713 16.579707870    -0.000222148  0.000284481  0.060341302
  length of vectors
     6.771235502  8.761856313 16.933917629     0.152357835  0.118556286  0.060342382

VASP's OUTCAR for polymorph F3-3, relaxed in r2SCAN+D3(BJ)
  FREE ENERGIE OF THE ION-ELECTRON SYSTEM (eV)
  ---------------------------------------------------
  free  energy   TOTEN  =      -885.67393548 eV
  energy  without entropy=     -885.64463917  energy(sigma->0) =     -885.65928733
 Edisp (eV)   -6.70455
  in kB      -4.66980    -4.86441    -4.73554     0.08080    -0.00129     0.08072
  external pressure =       -4.76 kB  Pullay stress =        0.00 kB
 VOLUME and BASIS-vectors are now :
 -----------------------------------------------------------------------------
  energy-cutoff  :      600.00
  volume of cell :      962.48
      direct lattice vectors                 reciprocal lattice vectors
     6.789870262 -0.003679601 -0.000798549     0.147297355  0.030383167  0.022704359
    -1.788191692  8.664138703  0.006691963     0.000064906  0.115416188  0.020054504
    -1.935665231 -2.841711632 16.360672128     0.000007163 -0.000045725  0.061115089
  length of vectors
     6.789871306  8.846749334 16.718065599     0.152102385  0.117145566  0.061115106

VASP's OUTCAR for polymorph F3-3, relaxed in r2SCAN+D4
  FREE ENERGIE OF THE ION-ELECTRON SYSTEM (eV)
  ---------------------------------------------------
  free  energy   TOTEN  =      -884.59581401 eV
  energy  without entropy=     -884.56718088  energy(sigma->0) =     -884.58149744
  Edisp (eV):   -5.59395
  in kB      -4.64240    -4.52721    -4.53922     0.01248    -0.02076     0.02191
  external pressure =       -4.57 kB  Pullay stress =        0.00 kB
 VOLUME and BASIS-vectors are now :
 -----------------------------------------------------------------------------
  energy-cutoff  :      600.00
  volume of cell :      968.48
      direct lattice vectors                 reciprocal lattice vectors
     6.799944926 -0.001921060  0.000618346     0.147066520  0.030301899  0.022601891
    -1.788594377  8.676440356  0.005739851     0.000030740  0.115247747  0.019996985
    -1.935863706 -2.847513909 16.413927943    -0.000005551 -0.000041443  0.060916025
  length of vectors
     6.799945226  8.858878035 16.771193585     0.151847331  0.116969755  0.060916039

VASP's OUTCAR for polymorph F3-3, relaxed in r2SCAN+rVV10
  FREE ENERGIE OF THE ION-ELECTRON SYSTEM (eV)
  ---------------------------------------------------
  free  energy   TOTEN  =      -864.18274063 eV
  energy  without entropy=     -864.15308926  energy(sigma->0) =     -864.16791494
  in kB      -3.94696    -4.23930    -3.95814    -0.12096     0.01970     0.02496
  external pressure =       -4.05 kB  Pullay stress =        0.00 kB
 VOLUME and BASIS-vectors are now :
 -----------------------------------------------------------------------------
  energy-cutoff  :      600.00
  volume of cell :      963.58
      direct lattice vectors                 reciprocal lattice vectors
     6.793894326  0.000000000  0.000000000     0.147190985  0.030303552  0.022709891
    -1.784554061  8.667969607 -0.000000000    -0.000000000  0.115367271  0.020140916
    -1.936436465 -2.856578101 16.362494206    -0.000000000  0.000000000  0.061115377
  length of vectors
     6.793894326  8.849764421 16.722471147     0.151984310  0.117112184  0.061115377

VASP's OUTCAR for polymorph S429, relaxed in r2SCAN+D3(BJ)
  FREE ENERGIE OF THE ION-ELECTRON SYSTEM (eV)
  ---------------------------------------------------
  free  energy   TOTEN  =      -295.14264196 eV
  energy  without entropy=     -295.12407503  energy(sigma->0) =     -295.13335850
 Edisp (eV)   -2.24877
  in kB       0.53737    -4.90527    -7.80839     0.00000     0.00000     0.00000
  external pressure =       -4.06 kB  Pullay stress =        0.00 kB
 VOLUME and BASIS-vectors are now :
 -----------------------------------------------------------------------------
  energy-cutoff  :      600.00
  volume of cell :      316.92
      direct lattice vectors                 reciprocal lattice vectors
    -3.355574243  0.000000000  0.000000000    -0.298011585 -0.055010523  0.000000000
    -1.677787121  9.089170072  0.000000000     0.000000000  0.110021046  0.000000000
     0.000000000  0.000000000-10.391056570     0.000000000  0.000000000 -0.096236604
  length of vectors
     3.355574243  9.242725908 10.391056570     0.303046305  0.110021046  0.096236604

VASP's OUTCAR for polymorph S429, relaxed in r2SCAN+D4
  FREE ENERGIE OF THE ION-ELECTRON SYSTEM (eV)
  ---------------------------------------------------
  free  energy   TOTEN  =      -294.77375777 eV
  energy  without entropy=     -294.75600629  energy(sigma->0) =     -294.76488203
  Edisp (eV):   -1.86762
  in kB       0.89646    -4.11962    -7.14262    -0.00000     0.00000     0.00000
  external pressure =       -3.46 kB  Pullay stress =        0.00 kB
 VOLUME and BASIS-vectors are now :
 -----------------------------------------------------------------------------
  energy-cutoff  :      600.00
  volume of cell :      318.49
      direct lattice vectors                 reciprocal lattice vectors
    -3.359268363  0.000000000  0.000000000    -0.297683868 -0.054873492  0.000000000
    -1.679634181  9.111867762  0.000000000     0.000000000  0.109746983  0.000000000
     0.000000000  0.000000000-10.405168534     0.000000000  0.000000000 -0.096106084
  length of vectors
     3.359268363  9.265382080 10.405168534     0.302699166  0.109746983  0.096106084

VASP's OUTCAR for polymorph S429, relaxed in r2SCAN+rVV10
  FREE ENERGIE OF THE ION-ELECTRON SYSTEM (eV)
  ---------------------------------------------------
  free  energy   TOTEN  =      -287.97889766 eV
  energy  without entropy=     -287.96018766  energy(sigma->0) =     -287.96954266
  in kB       0.81142    -4.76250    -7.99831     0.00000     0.00000     0.00000
  external pressure =       -3.98 kB  Pullay stress =        0.00 kB
 VOLUME and BASIS-vectors are now :
 -----------------------------------------------------------------------------
  energy-cutoff  :      600.00
  volume of cell :      317.68
      direct lattice vectors                 reciprocal lattice vectors
    -3.354450530 -0.000000000  0.000000000    -0.298111417 -0.054954610 -0.000000000
    -1.677225265  9.098417741  0.000000000     0.000000000  0.109909220  0.000000000
     0.000000000  0.000000000-10.408706588    -0.000000000  0.000000000 -0.096073416
  length of vectors
     3.354450530  9.251718218 10.408706588     0.303134337  0.109909220  0.096073416

VASP's OUTCAR for polymorph S1685, relaxed in r2SCAN+D3(BJ)
  FREE ENERGIE OF THE ION-ELECTRON SYSTEM (eV)
  ---------------------------------------------------
  free  energy   TOTEN  =      -294.44413629 eV
  energy  without entropy=     -294.42941327  energy(sigma->0) =     -294.43677478
 Edisp (eV)   -2.09498
  in kB      -4.10153    -4.33334    -5.04849    -0.02538    -0.11002    -0.01381
  external pressure =       -4.49 kB  Pullay stress =        0.00 kB
 VOLUME and BASIS-vectors are now :
 -----------------------------------------------------------------------------
  energy-cutoff  :      600.00
  volume of cell :      352.72
      direct lattice vectors                 reciprocal lattice vectors
     3.293444381 -0.001631269 -0.002240376     0.303615839 -0.000208370 -0.025790840
     0.003736454  5.719599954 -0.002223434     0.000069469  0.174827571 -0.025173299
     1.592264850  2.695241552 18.722740823     0.000036339  0.000020737  0.053404908
  length of vectors
     3.293445547  5.719601606 18.982640973     0.304709351  0.176630630  0.053404924

VASP's OUTCAR for polymorph S1685, relaxed in r2SCAN+D4
  FREE ENERGIE OF THE ION-ELECTRON SYSTEM (eV)
  ---------------------------------------------------
  free  energy   TOTEN  =      -294.05100119 eV
  energy  without entropy=     -294.03573010  energy(sigma->0) =     -294.04336565
  Edisp (eV):   -1.68162
  in kB      -3.89701    -4.10976    -3.82254    -0.04412     0.02466     0.01799
  external pressure =       -3.94 kB  Pullay stress =        0.00 kB
 VOLUME and BASIS-vectors are now :
 -----------------------------------------------------------------------------
  energy-cutoff  :      600.00
  volume of cell :      357.33
      direct lattice vectors                 reciprocal lattice vectors
     3.298297070 -0.000612508 -0.001921112     0.303172044 -0.000009127 -0.025262044
    -0.000377404  5.729745675 -0.006599354     0.000017958  0.174499248 -0.024804361
     1.575278717  2.686977681 18.904089798     0.000030816  0.000060916  0.052887380
  length of vectors
     3.298297687  5.729749488 19.158965609     0.304222713  0.176253353  0.052887424

VASP's OUTCAR for polymorph S1685, relaxed in r2SCAN+rVV10
  FREE ENERGIE OF THE ION-ELECTRON SYSTEM (eV)
  ---------------------------------------------------
  free  energy   TOTEN  =      -287.26051638 eV
  energy  without entropy=     -287.24500589  energy(sigma->0) =     -287.25276113
  in kB      -4.17800    -4.01575    -4.77626     0.11145    -0.09360     0.05720
  external pressure =       -4.32 kB  Pullay stress =        0.00 kB
 VOLUME and BASIS-vectors are now :
 -----------------------------------------------------------------------------
  energy-cutoff  :      600.00
  volume of cell :      353.08
      direct lattice vectors                 reciprocal lattice vectors
     3.293737205 -0.001844234 -0.003084204     0.303582445  0.000058098 -0.025716221
    -0.001893310  5.723971579 -0.009419039     0.000074089  0.174662235 -0.025318292
     1.585415594  2.713205014 18.722112428     0.000050048  0.000087882  0.053395802
  length of vectors
     3.293739165  5.723979641 18.984006896     0.304669703  0.176487726  0.053395898

VASP's OUTCAR for polymorph S1686, relaxed in r2SCAN+D3(BJ)
  FREE ENERGIE OF THE ION-ELECTRON SYSTEM (eV)
  ---------------------------------------------------
  free  energy   TOTEN  =      -294.42123181 eV
  energy  without entropy=     -294.40313477  energy(sigma->0) =     -294.41218329
 Edisp (eV)   -2.09387
  in kB      -1.29731    -7.50737    -8.16507    -0.11465     0.80647     0.51630
  external pressure =       -5.66 kB  Pullay stress =        0.00 kB
 VOLUME and BASIS-vectors are now :
 -----------------------------------------------------------------------------
  energy-cutoff  :      600.00
  volume of cell :      353.23
      direct lattice vectors                 reciprocal lattice vectors
     3.270621113 -0.000000000 -0.000000000     0.305752322 -0.000109568 -0.000479852
     0.002063797  5.759081631 -0.000000000     0.000000000  0.173638796 -0.020747873
     0.030234128  2.240765570 18.752950585     0.000000000  0.000000000  0.053324942
  length of vectors
     3.270621113  5.759082001 18.886373397     0.305752718  0.174873971  0.053324942

VASP's OUTCAR for polymorph S1686, relaxed in r2SCAN+D4
  FREE ENERGIE OF THE ION-ELECTRON SYSTEM (eV)
  ---------------------------------------------------
  free  energy   TOTEN  =      -294.05164845 eV
  energy  without entropy=     -294.03533735  energy(sigma->0) =     -294.04349290
  Edisp (eV):   -1.68760
  in kB      -3.50018    -3.24077    -3.41946     0.02675     0.01823    -0.03808
  external pressure =       -3.39 kB  Pullay stress =        0.00 kB
 VOLUME and BASIS-vectors are now :
 -----------------------------------------------------------------------------
  energy-cutoff  :      600.00
  volume of cell :      355.62
      direct lattice vectors                 reciprocal lattice vectors
     3.297564737 -0.000494105 -0.002758860     0.303254798  0.000058779  0.000833508
    -0.001120850  5.726180129  0.003986356     0.000043212  0.174622314  0.020375714
    -0.051334652 -2.197390851 18.832012206     0.000044417 -0.000036955  0.053096879
  length of vectors
     3.297565929  5.726181627 18.959848247     0.303255949  0.175807065  0.053096911

VASP's OUTCAR for polymorph S1686, relaxed in r2SCAN+rVV10
  FREE ENERGIE OF THE ION-ELECTRON SYSTEM (eV)
  ---------------------------------------------------
  free  energy   TOTEN  =      -287.24329405 eV
  energy  without entropy=     -287.22421958  energy(sigma->0) =     -287.23375682
  in kB      -0.36895    -6.22575    -6.39385    -0.09691     0.68105     0.39840
  external pressure =       -4.33 kB  Pullay stress =        0.00 kB
 VOLUME and BASIS-vectors are now :
 -----------------------------------------------------------------------------
  energy-cutoff  :      600.00
  volume of cell :      351.53
      direct lattice vectors                 reciprocal lattice vectors
     3.272805635 -0.001253852 -0.005402341     0.305546775 -0.000253585 -0.000828113
     0.004806190  5.757119480  0.010382564     0.000032900  0.173734723 -0.020391328
     0.052393787  2.190229209 18.660902671     0.000088438 -0.000096736  0.053599081
  length of vectors
     3.272810334  5.757130848 18.789069631     0.305548003  0.174927303  0.053599242

VASP's OUTCAR for polymorph S1680, relaxed in r2SCAN+D3(BJ)
  FREE ENERGIE OF THE ION-ELECTRON SYSTEM (eV)
  ---------------------------------------------------
  free  energy   TOTEN  =      -588.77954305 eV
  energy  without entropy=     -588.74009417  energy(sigma->0) =     -588.75981861
 Edisp (eV)   -4.05348
  in kB      -6.43753   -12.59876   -12.16155    -0.09687     0.62712     0.54443
  external pressure =      -10.40 kB  Pullay stress =        0.00 kB
 VOLUME and BASIS-vectors are now :
 -----------------------------------------------------------------------------
  energy-cutoff  :      600.00
  volume of cell :      737.47
      direct lattice vectors                 reciprocal lattice vectors
     3.284075151 -0.001470561 -0.002993028     0.304498030  0.000037494 -0.001884891
    -0.001663393 11.571209231 -0.038539794     0.000036645  0.086413906 -0.002248811
     0.120057568  0.504938039 19.404950633     0.000047039  0.000171631  0.051528484
  length of vectors
     3.284076844 11.571273532 19.411890308     0.304503866  0.086443170  0.051528791

VASP's OUTCAR for polymorph S1680, relaxed in r2SCAN+D4
  FREE ENERGIE OF THE ION-ELECTRON SYSTEM (eV)
  ---------------------------------------------------
  free  energy   TOTEN  =      -588.06026755 eV
  energy  without entropy=     -588.02211687  energy(sigma->0) =     -588.04119221
  Edisp (eV):   -3.37133
  in kB      -0.40899    -6.79451    -6.45079     0.03214    -0.64885    -0.48588
  external pressure =       -4.55 kB  Pullay stress =        0.00 kB
 VOLUME and BASIS-vectors are now :
 -----------------------------------------------------------------------------
  energy-cutoff  :      600.00
  volume of cell :      712.89
      direct lattice vectors                 reciprocal lattice vectors
     3.275479296 -0.000559139 -0.003231536     0.305299674  0.000109161  0.000835298
    -0.003982671 11.534049494 -0.051669530     0.000016276  0.086706521  0.001494962
    -0.051515178 -0.325360723 18.871199932     0.000052325  0.000237422  0.052995037
  length of vectors
     3.275480938 11.534165914 18.874074820     0.305300836  0.086719410  0.052995595

VASP's OUTCAR for polymorph S1680, relaxed in r2SCAN+rVV10
  FREE ENERGIE OF THE ION-ELECTRON SYSTEM (eV)
  ---------------------------------------------------
  free  energy   TOTEN  =      -574.36311307 eV
  energy  without entropy=     -574.32860324  energy(sigma->0) =     -574.34585816
  in kB      -2.83757    -7.03716    -6.26580    -0.03808    -1.42956     0.01729
  external pressure =       -5.38 kB  Pullay stress =        0.00 kB
 VOLUME and BASIS-vectors are now :
 -----------------------------------------------------------------------------
  energy-cutoff  :      600.00
  volume of cell :      709.36
      direct lattice vectors                 reciprocal lattice vectors
     3.318893789 -0.000191978 -0.002004911     0.301305433  0.000038241  0.000360667
    -0.001435860 11.396929263 -0.008880896     0.000005705  0.087743746  0.001042742
    -0.022420237 -0.222867156 18.753761012     0.000032214  0.000041555  0.053323170
  length of vectors
     3.318894400 11.396932814 18.755098627     0.301305651  0.087749942  0.053323196

VASP's OUTCAR for polymorph S2103, relaxed in r2SCAN+D3(BJ)
  FREE ENERGIE OF THE ION-ELECTRON SYSTEM (eV)
  ---------------------------------------------------
  free  energy   TOTEN  =      -440.76426415 eV
  energy  without entropy=     -440.72296853  energy(sigma->0) =     -440.74361634
 Edisp (eV)   -2.95235
  in kB      -7.51942    -7.28030    -7.48670     0.18246     0.02078    -0.07026
  external pressure =       -7.43 kB  Pullay stress =        0.00 kB
 VOLUME and BASIS-vectors are now :
 -----------------------------------------------------------------------------
  energy-cutoff  :      600.00
  volume of cell :      563.23
      direct lattice vectors                 reciprocal lattice vectors
     3.179783000  0.000000000  0.000000000     0.314486869 -0.039412964  0.013424798
     1.562782000 12.469867000 -0.000000000     0.000000000  0.080193317 -0.027975078
     0.014645000  4.955207000 14.204589000    -0.000000000  0.000000000  0.070399784
  length of vectors
     3.179783000 12.567413042 15.044089854     0.317231142  0.084932756  0.070399784

VASP's OUTCAR for polymorph S2103, relaxed in r2SCAN+D4
  FREE ENERGIE OF THE ION-ELECTRON SYSTEM (eV)
  ---------------------------------------------------
  free  energy   TOTEN  =      -440.13691507 eV
  energy  without entropy=     -440.09573497  energy(sigma->0) =     -440.11632502
  Edisp (eV):   -2.33311
  in kB      -4.23740    -4.35619    -4.42086    -0.14378     0.14203     0.10982
  external pressure =       -4.34 kB  Pullay stress =        0.00 kB
 VOLUME and BASIS-vectors are now :
 -----------------------------------------------------------------------------
  energy-cutoff  :      600.00
  volume of cell :      561.02
      direct lattice vectors                 reciprocal lattice vectors
     3.176164035  0.006802641 -0.001595654     0.314936457 -0.039412672  0.013622127
     1.560500878 12.460300068 -0.026787269    -0.000185910  0.080217829 -0.028068852
     0.007591160  4.957943844 14.169232214     0.000035115  0.000147215  0.070523923
  length of vectors
     3.176171720 12.557665321 15.011609052     0.317685210  0.084987029  0.070524086

VASP's OUTCAR for polymorph S2103, relaxed in r2SCAN+rVV10
  FREE ENERGIE OF THE ION-ELECTRON SYSTEM (eV)
  ---------------------------------------------------
  free  energy   TOTEN  =      -429.94023690 eV
  energy  without entropy=     -429.90098504  energy(sigma->0) =     -429.92061097
  in kB      -6.10066    -1.52016    -2.84834     0.18957    -0.26437    -0.03742
  external pressure =       -3.49 kB  Pullay stress =        0.00 kB
 VOLUME and BASIS-vectors are now :
 -----------------------------------------------------------------------------
  energy-cutoff  :      600.00
  volume of cell :      554.36
      direct lattice vectors                 reciprocal lattice vectors
     3.182085150 -0.000373510  0.000838724     0.314251292 -0.038704201  0.013321042
     1.521177209 12.351514519  0.001771061     0.000017031  0.080963729 -0.028558783
     0.014870068  4.975346311 14.105042424    -0.000018688 -0.000007865  0.070899426
  length of vectors
     3.182085282 12.444834035 14.956821648     0.316905885  0.085852954  0.070899429

VASP's OUTCAR for MnN, relaxed in r2SCAN+D3(BJ)
  FREE ENERGIE OF THE ION-ELECTRON SYSTEM (eV)
  ---------------------------------------------------
  free  energy   TOTEN  =       -26.96078971 eV
  energy  without entropy=      -26.95620331  energy(sigma->0) =      -26.95849651
 Edisp (eV)   -0.23687
  in kB     -22.45403   -22.45403   -22.45403     0.00000    -0.00000    -0.00000
  external pressure =      -22.45 kB  Pullay stress =        0.00 kB
 VOLUME and BASIS-vectors are now :
 -----------------------------------------------------------------------------
  energy-cutoff  :      600.00
  volume of cell :       18.30
      direct lattice vectors                 reciprocal lattice vectors
     0.000000000  2.091559409  2.091559409    -0.239056083  0.239056083  0.239056083
     2.091559409  0.000000000  2.091559409     0.239056083 -0.239056083  0.239056083
     2.091559409  2.091559409  0.000000000     0.239056083  0.239056083 -0.239056083
  length of vectors
     2.957911682  2.957911682  2.957911682     0.414057282  0.414057282  0.414057282
